# A swap for F1-1: KRbTa3AuO9

Its self-consistent runs, the preliminary ones and those for corrections included. Energies and band edges depend on the cutoff and k-points, and different programs and functionals share no zero. A gap that is reported also takes in k-points off these meshes
| Program | Functional | Cutoff (eV) | Cell | Å³/atom | k-points | Energy (eV) | Band edges on its mesh (eV) | Pressure (GPa) | Largest force (eV/Å) |
| --- | --- | --- | --- | --- | --- | --- | --- | --- | --- |
| Our DFT code | r2scan+rvv10 | 500 | Rb4K4Au4Ta12O36 | 15.566 | 7 | −211735.22502 | 7.8508 10.2505 | −0.382 | 0.1899 |
| Our DFT code | r2scan+rvv10 | 500 | Rb4K4Au4Ta12O36 | 15.542 | 7 | −211735.23075 | 7.8861 10.2878 | −0.003 | 0.0091 |
| Our DFT code | r2scan+rvv10 | 500 | Rb4K4Au4Ta12O36 | 15.542 | 26 | −211735.23069 | 7.8875 10.2878 | −0.003 | 0.0091 |
| Our DFT code | r2scan+rvv10 | 500 | Rb8K8Au8Ta24O72 | 15.542 | 3 | −423470.37343 | 7.8897 10.2918 | 0.055 | 0.0072 |
| Our DFT code | r2scan+rvv10 (spin) | 500 | Rb8K8Au8Ta24O72 | 15.542 | 3 | −423470.37343 | 7.8897 10.2918 | 0.055 | 0.0072 |
| Our DFT code | r2scan+rvv10 | 500 | Rb8K8Au8Ta24O72 | 15.542 | 3 | −423470.32507 | 7.8895 10.2914 | 0.122 | 0.0184 |
| Our DFT code | r2scan+rvv10 (spin) | 500 | Rb8K8Au8Ta24O72 | 15.542 | 3 | −423470.32507 | 7.8895 10.2914 | 0.122 | 0.0184 |
| Our DFT code | r2scan+rvv10 | 500 | Au8Rb8K8Ta24O72 | 15.542 | 3 | −423469.88326 | 7.8289 10.3329 | −0.082 | 0.0049 |
| Our DFT code | r2scan+rvv10 (spin) | 500 | Au8Rb8K8Ta24O72 | 15.542 | 3 | −423469.88326 | 7.8289 10.3329 | −0.082 | 0.0048 |
| Our DFT code | r2scan+rvv10 | 500 | Rb4K4Au4Ta12O36 | 15.542 | 14 | −211735.23067 | 7.8879 10.3066 | −0.003 | 0.0091 |
| Our DFT code | r2scan+rvv10 | 500 | Rb4K4Au4Ta12O36 | 15.542 | 7 | −211735.23075 | 7.8862 10.2878 |  |  |
| Our DFT code | r2scan+rvv10 | 500 | Rb4K4Au4Ta12O36 | 15.542 | 6 | −211735.23080 | 7.8862 10.2878 | −0.003 | 0.0091 |
| Our DFT code | r2scan+rvv10 | 500 | Rb8K8Au8Ta24O72 | 15.542 | 7 | −423470.37320 | 7.8919 10.3109 | 0.055 | 0.0073 |
| Our DFT code | r2scan+rvv10 | 500 | Rb8K8Au8Ta24O72 | 15.542 | 7 | −423470.32481 | 7.8920 10.3098 | 0.122 | 0.0182 |
| Our DFT code | r2scan+rvv10 | 500 | Rb8K8Au8Ta24O72 | 15.542 | 3 | −423470.46144 | 7.8869 10.2878 | −0.002 | 0.0149 |
